# Inelastic neutron scattering: Sm4Au3Br11, polymorph S14

The nominal charges in Sm4Au3Br11 are Sm +2, Au +1 and Br -1.

Inelastic neutron scattering of polymorph S14: peaks of a powder's coherent one-phonon spectrum at 20 K, from the learned potential's phonons, averaged over Q from 2 to 10 1/Å
A peak is a bin, 0.39 meV wide, that stands over three combined standard errors above the dip between it and any higher one. The search starts after the first bin that lies wholly above 0.1 THz, and at most the ten highest are listed.
| Energy (meV) | THz | S (fm² per meV and atom) | Standard error of S over ten batches of directions |
| --- | --- | --- | --- |
| 1.7 | 0.42 | 0.2850 | ±0.0123 |
| 2.9 | 0.70 | 0.4214 | ±0.0100 |
| 6.0 | 1.45 | 0.2073 | ±0.0060 |
| 6.8 | 1.64 | 0.1769 | ±0.0027 |
| 8.3 | 2.02 | 0.1594 | ±0.0014 |
| 9.9 | 2.39 | 0.2019 | ±0.0035 |
| 12.6 | 3.05 | 0.1573 | ±0.0023 |
| 14.2 | 3.42 | 0.1646 | ±0.0027 |
| 15.7 | 3.80 | 0.1689 | ±0.0035 |
| 19.2 | 4.64 | 0.0951 | ±0.0021 |

Limits and warnings
The bars cover the sampling alone. Incoherent scattering, absorption, scattering by several phonons and the modes' widths are left out, as is which Q and E an instrument can reach.
For these phonons DFT's structure of S14 was relaxed afresh in the learned potential, which changed it by −4.2% in volume and up to 0.34 Å in an atom's place. The phonons are those of the result, which can differ from the search's structure too.
In S14 46% of the rms force at 600 K isn't harmonic, so its values at that temperature and above are rough.
No separate long-range electric term is added to the phonons, so the splitting of longitudinal from transverse optical modes is missing at Γ and rough near it.
Neutrons are strongly absorbed by natural Sm, and that absorption is left out.
The potential has no spins, and magnetic scattering is left out.
The scattering length of Sm is complex and depends on energy, and one real number is used for it.

Wall time and hardware
The phonons, the pair distributions and the neutron spectra together, in the learned potential, for S14 (36 atoms in the cell): 29 s on one H100 and 20 CPU cores, both shared with up to five other calculations.
